# Thermal expansion and heat capacity: VCo5F20, polymorph S4

The nominal charges in VCo5F20 are V +5, Co +3 and F -1.

Thermal expansion and heat capacity of polymorph S4, from harmonic phonons in the learned potential
| At 300 K | Value | Error bar | The bar covers |
| --- | --- | --- | --- |
| Volume expansion, first order (10⁻⁶/K) | 65.7 | ±10.3 | the two theories |
| Volume expansion, quasi-harmonic over volume (10⁻⁶/K) | 55.4 | ±12.0 | the two theories; the fit's range |
| Grüneisen parameter, αBV/Cv | 0.46 | ±0.07 | the two theories |
| Cp (J/(K mol of atoms)) | 20.53 | ±0.06 | the expansion's bar |
| Vibrational entropy (J/(K mol of atoms)) | 23.34 | not calculated | nothing |
| Static bulk modulus (GPa) | 17.8 | not calculated | nothing |
| Bulk modulus, quasi-harmonic over volume (GPa) | 15.2 | ±0.8 | the fit's range |
| Cp (J/(g K)) | 0.736 | ±0.002 | the expansion's bar |
| Debye temperature of the hot limit, from the mean square frequency (K) | 670 | not calculated | nothing |

Linear expansion of S4 at 300 K, to first order (10⁻⁶/K)
| Run | Along a | Along b | Along c | Least principal value | Middle | Greatest |
| --- | --- | --- | --- | --- | --- | --- |
| Main | −3.8 | 22.2 | 41.5 | −5.7 | 21.0 | 50.3 |

Against temperature
| T (K) | Volume expansion, first order (10⁻⁶/K) | Volume expansion, quasi-harmonic over volume (10⁻⁶/K) | Cp, first order (J/(g K)) | Bulk modulus, quasi-harmonic over volume (GPa) |
| --- | --- | --- | --- | --- |
| 100 | 46.9 | 43.2 | 0.346 | 16.4 |
| 200 | 60.5 | 53.8 | 0.610 | 15.7 |
| 300 | 65.7 | 55.4 | 0.736 | 15.2 |
| 400 | 68.0 | 53.4 | 0.800 | 14.8 |
| 600 | 70.0 | 45.3 | 0.860 | 14.8 |

Sources of the error bar on the first-order volume expansion of S4, added in quadrature
| Source | Arithmetic | Change (10⁻⁶/K) |
| --- | --- | --- |
| the two theories | 55.36 − 65.70 | −10.34 |

Limits and warnings
No bar covers anharmonicity beyond the quasi-harmonic level or the functional's error.
A repeat of S4 in a supercell of 208 atoms had 0.41% of its interpolated modes imaginary beyond 0.3i THz, so it gives no value, and the results are sensitive to those settings.
With the force constants interpolated between the supercell's own wave vectors, S4 has imaginary modes down to 0.28i THz, which are left out of any sum that meets them. At q = (1/8, 0, 0) in the conventional cell's reciprocal axes, interpolation gives 0.28i THz, and a supercell that holds that wave vector gives 0.34 THz. So that mode is an artefact of the interpolation.
The potential has no spins, so magnetic order, its heat capacity and its coupling to the lattice are left out.
In S4 50% of the rms force at 600 K isn't harmonic, so its values at that temperature and above are rough.
No separate long-range electric term is added to the phonons, so the splitting of longitudinal from transverse optical modes is missing at Γ and rough near it.
Values above room temperature assume that the phase survives.

Wall time and hardware
The relaxation and the phonons at rest, under strain and at each volume, with their tests, in the learned potential, for S4 (52 atoms in the cell): 21 s on one H100 and 20 CPU cores, both shared with up to five other calculations.



| T (K) | Fit | Volume expansion (10⁻⁶/K) | Bulk modulus (GPa) |
| --- | --- | --- | --- |
| 600 | Parabola, as above | 45.3 | 14.8 |
| 600 | Cubic | 36.4 | 18.8 |
| 600 | Quartic | 35.3 | 18.9 |
So these quasi-harmonic values hang on the fit's order, which no bar covers. The higher orders also follow the noise more, so they
  don't replace the parabola's.